# Excerpts of the magnetic runs: Li2Pb3XeO9 (part 1 of 3)

These runs are our DFT code's, and start from VASP's structure. Unless another functional is named they are based on r²SCAN, with a Hubbard U where the polymorph has one.

The nominal charges in Li2Pb3XeO9 are Li +1, Pb +4, Xe +4 and O -2.

Starting structure, polymorph S47, from a relaxation in r²SCAN+rVV10 that didn't meet its tolerances
atoms  volume (Å³ an atom)
60     18.272

The state that goes on, after relaxation of the cell and atoms in r²SCAN+D4, polymorph S47
state    atoms  volume (Å³ an atom)  space group  E (eV)         gap (eV)  moments (μB)
start 1  60     18.842               P1           -186782.45905  0.301     O |m| 0.00 to 0.57

The primitive cell to which the supercells and wavevectors below refer, and its spins, polymorph S47
a =   6.7385   0.0041  -0.0258  (Å; length 6.739)
b =  -0.1209  10.2488  -0.1543  (Å; length 10.251)
c =  -1.2394  -2.1856  16.4075  (Å; length 16.599)
element  fractional position   moment (μB)
O        0.9653 0.5629 0.1595  +0.57
O        0.7058 0.7425 0.0025  +0.57
O        0.6763 0.0297 0.0588  +0.57
O        0.9513 0.3398 0.9991  +0.56
O        0.2940 0.5442 0.0264  +0.56
O        0.0505 0.9048 0.9702  +0.54

Collinear spin orders in r²SCAN, polymorph S47, with each oxygen molecule as one spin at its centre: the lowest 14 of 38, each against parallel spins in its own supercell (rows of the matrix on the primitive cell)
supercell    spins         above parallel (meV a primitive cell)  gap (eV)
100/010/001  uududu        -14.749                                0.40
101/011/002  uududddduduu  -13.612                                0.37
100/010/001  uuuddu        -12.140                                0.43
101/011/002  ududdududuud  -10.763                                0.39
100/010/001  ududud        -9.316                                 0.41
100/010/001  uduuud        -9.289                                 0.39
100/010/001  uduudd        -8.689                                 0.35
100/011/002  uudduudduudd  -8.452                                 0.38
100/010/001  ududdd        -8.445                                 0.39
101/011/002  udduuuduuddd  -8.154                                 0.34
100/011/002  uuudduddduud  -6.893                                 0.40
101/010/002  ududddduduuu  -6.758                                 0.38
100/010/001  udddud        -6.476                                 0.37
100/011/002  uuuududdddud  -6.054                                 0.36

The order that is called the lowest from here on, polymorph S47
uududu in 100/010/001





No Monte Carlo for polymorph S47, as the fit doesn't determine the couplings: it misses an order that is left out by over two fifths of the rms energy
range of the orders' energies, a spin, over k_B (K): 45.1

The lowest order after its own relaxation in r²SCAN+D4, polymorph S47
state         atoms  volume (Å³ an atom)  space group  E (eV)         gap (eV)  moments (μB)
lowest order  60     18.76                P1           -186782.58898  0.615     O |m| 0.00 to 0.57



Our DFT code, the lowest of the runs with spin–orbit coupling, polymorph S47. Fully relativistic potentials give this energy a zero of its own
Magnetization: |M| = 3.9996 μB,  M = (+2.8314, +2.8249, -0.0061) μB
E sigma→0 (E₀):  -186378.478381 eV

Our DFT code, high-frequency dielectric tensor by linear response in HSE06, polymorph S47, and the hybrid's share of exact exchange
  3.573   -0.013    0.021
 -0.013    3.423    0.017
  0.021    0.017    2.971
3 / trace = 3 / 9.966 = 0.301
Our DFT code warned that the k-mesh looks too coarse for this response.


The lowest order's own cell after that relaxation, and its moments over 0.3 μB, polymorph S47
a =   6.6376   0.0078   0.0007  (Å; length 6.638)
b =  -0.1135   9.9812  -0.0545  (Å; length 9.982)
c =  -1.1564  -1.9671  16.7786  (Å; length 16.933)
element  fractional position   moment (μB)
O        0.9330 0.5553 0.1344  +0.57
O        0.8225 0.6367 0.1628  +0.57
O        0.6193 0.7784 0.9883  +0.57
O        0.7564 0.0091 0.1206  -0.57
O        0.8775 0.0784 0.1612  -0.57
O        0.9622 0.3252 0.9948  +0.56
O        0.4171 0.5326 0.0474  -0.58
O        0.5573 0.4703 0.0254  -0.55
O        0.7499 0.6992 0.9813  +0.56
O        0.0097 0.9402 0.9826  +0.56
O        0.1549 0.0037 0.0092  +0.58
O        0.8725 0.2493 0.0285  +0.57

Starting structure, polymorph S667, as r²SCAN+rVV10 relaxed it
atoms  volume (Å³ an atom)
30     19.127

The state that goes on, after relaxation of the cell and atoms in r²SCAN+D4, polymorph S667
state    atoms  volume (Å³ an atom)  space group  E (eV)        gap (eV)  moments (μB)
start 1  30     19.814               P1           -93390.67495  0.639     O |m| 0.00 to 0.57

The primitive cell to which the supercells and wavevectors below refer, and its spins, polymorph S667
a =   5.4940  -0.0024   0.1894  (Å; length 5.497)
b =   2.3908   7.7120  -0.1083  (Å; length 8.075)
c =  -2.7675  -0.3113  13.9397  (Å; length 14.215)
element  fractional position   moment (μB)
O        0.1945 0.3260 0.3538  +0.56
O        0.1630 0.8331 0.4854  +0.57
O        0.5303 0.9473 0.3578  +0.56
O        0.8204 0.1788 0.5214  +0.56

Collinear spin orders in r²SCAN, polymorph S667, with each oxygen molecule as one spin at its centre: the lowest 14 of 58, each against parallel spins in its own supercell (rows of the matrix on the primitive cell)
supercell    spins         above parallel (meV a primitive cell)  gap (eV)
100/010/002  udduduud      -19.858                                0.69
100/010/001  uddu          -19.856                                0.69
100/011/003  uduuduududdd  -14.595                                0.67
101/011/002  udddduuu      -14.316                                0.74
101/011/003  uduuduuddudd  -12.773                                0.69
101/010/002  ududdudu      -11.916                                0.73
100/020/001  uuuudddd      -10.753                                0.63
100/020/001  uduududd      -10.727                                0.73
101/012/003  uuuuudddddud  -10.536                                0.68
101/010/002  uuuddddu      -10.334                                0.70
101/010/003  uuuddudduddu  -9.998                                 0.65
101/012/003  uuuddduuuddd  -9.360                                 0.68
110/020/001  uduududd      -9.214                                 0.71
101/011/002  uduududd      -9.213                                 0.71

The order that is called the lowest from here on, polymorph S667
uddu in 100/010/001
It lies 0.002 meV a primitive cell above udduduud in 100/010/002, and is taken because a near-tie goes to the earlier supercell in a fixed list, and to parallel spins.


Our DFT code, HSE06, polymorph S667, the lowest order, run in supercell 100/010/002
Crystal: 60 atoms, lattice volume = 1188.835 Å³
Magnetization: 0.0000 μB (220.0000 up, 220.0000 down)
Absolute magnetization: 16.3763 μB (∫|ρ↑−ρ↓|, with the PAW one-centre terms)
E sigma→0 (E₀):  -186548.990037 eV

Our DFT code, HSE06, polymorph S667, a rival (udduduud in 100/010/002), run in supercell 100/010/002
Crystal: 60 atoms, lattice volume = 1188.835 Å³
Magnetization: 0.0000 μB (220.0000 up, 220.0000 down)
Absolute magnetization: 16.3766 μB (∫|ρ↑−ρ↓|, with the PAW one-centre terms)
E sigma→0 (E₀):  -186548.990038 eV

That rival above the lowest order, polymorph S667. It is the closest among the orders that fit one supercell with the lowest, kept their moments before the hybrid and differ from it in the fitted pairs' alignments. The hybrid's difference is rounded to a hundredth of a meV
functional  meV a primitive cell
r²SCAN      -0.002
HSE06       -0.000

No Monte Carlo for polymorph S667, as the fit doesn't determine the couplings: it misses an order that is left out by over two fifths of the rms energy
range of the orders' energies, a spin, over k_B (K): 99.9

The lowest order after its own relaxation in r²SCAN+D4, polymorph S667
state         atoms  volume (Å³ an atom)  space group  E (eV)        gap (eV)  moments (μB)
lowest order  30     19.965               P1           -93390.78513  0.615     O |m| 0.00 to 0.56


Our DFT code, the lowest of the runs with spin–orbit coupling, polymorph S667. Fully relativistic potentials give this energy a zero of its own
Magnetization: |M| = 0.0036 μB,  M = (+0.0004, +0.0012, -0.0034) μB
E sigma→0 (E₀):  -93188.880014 eV

Our DFT code, high-frequency dielectric tensor by linear response in HSE06, polymorph S667, and the hybrid's share of exact exchange
  3.147   -0.093   -0.015
 -0.093    3.343   -0.065
 -0.015   -0.065    3.059
3 / trace = 3 / 9.549 = 0.314
Our DFT code warned that the k-mesh looks too coarse for this response.


The lowest order's own cell after that relaxation, and its moments over 0.3 μB, polymorph S667
a =   5.4139   0.0027   0.1910  (Å; length 5.417)
b =   2.3652   7.5859  -0.1829  (Å; length 7.948)
c =  -2.7403  -0.4249  14.5467  (Å; length 14.809)
element  fractional position   moment (μB)
O        0.2497 0.3271 0.3838  +0.57
O        0.1439 0.7134 0.4928  -0.57
O        0.0922 0.7193 0.4126  -0.56
O        0.3041 0.3267 0.4641  +0.57
O        0.5193 0.9399 0.3738  -0.57
O        0.9026 0.1034 0.5287  +0.57
O        0.8828 0.1548 0.4553  +0.57
O        0.5124 0.9147 0.4505  -0.57

Starting structure, polymorph S98, from a relaxation in r²SCAN+rVV10 that didn't meet its tolerances
atoms  volume (Å³ an atom)
60     18.741

The state that goes on, after relaxation of the cell and atoms in r²SCAN+D4, polymorph S98
state    atoms  volume (Å³ an atom)  space group  E (eV)         gap (eV)  moments (μB)
start 1  60     19.087               P1           -186782.30688  0.52      O |m| 0.00 to 0.58

The primitive cell to which the supercells and wavevectors below refer, and its spins, polymorph S98
a =   6.8132  -0.0011  -0.1171  (Å; length 6.814)
b =  -0.0439   9.9463  -0.0300  (Å; length 9.946)
c =  -0.7584  -1.2739  16.9168  (Å; length 16.982)
element  fractional position   moment (μB)
O        0.7187 0.6003 0.9746  +0.57
O        0.2480 0.8147 0.0251  +0.58
O        0.6480 0.0031 0.0482  +0.58
O        0.2810 0.5165 0.1095  +0.57
O        0.0234 0.3364 0.0008  +0.57
O        0.2840 0.1820 0.1129  +0.57


The order that is called the lowest from here on, polymorph S98
uuduuddduddu in 100/011/002





No Monte Carlo for polymorph S98, as the fit doesn't determine the couplings: it misses an order that is left out by over two fifths of the rms energy
range of the orders' energies, a spin, over k_B (K): 28.6

The lowest order after its own relaxation in r²SCAN+D4, polymorph S98. A supercell has its own k-mesh, so this energy doesn't compare with the primitive cell's
state         atoms  volume (Å³ an atom)  space group  E (eV)         gap (eV)  moments (μB)
lowest order  120    19.068               P1           -373564.64585  0.603     O |m| 0.00 to 0.58


Our DFT code, the lowest of the runs with spin–orbit coupling, polymorph S98. Fully relativistic potentials give this energy a zero of its own
Magnetization: |M| = 0.0000 μB,  M = (+0.0000, -0.0000, +0.0000) μB
E sigma→0 (E₀):  -372756.574660 eV

Our DFT code, high-frequency dielectric response in HSE06, polymorph S98
The run left the spins that it started with, so it sets no share of exact exchange, and the final method is HSE06+D4.

On the structure relaxed in HSE06+D4, polymorph S98 (120 atoms, P1, 19.113 Å³ an atom). The gaps are between the points of a coarse k-mesh, and so are upper limits
method and order          E (eV)         gap (eV)  net moment (μB)  moments (μB)
HSE06+D4, lowest order    -373115.95103  1.753     -4.0             O |m| 0.00 to 0.57
HSE06+D4, parallel spins  -373115.92952  1.618     24.0             O |m| 0.00 to 0.57
runs in which some moments turned over or changed size, to under a third, and which so ended in another state than they started in: the first row

The lowest order's own cell after that relaxation, and its moments over 0.3 μB, polymorph S98
a =   6.7538   0.0014  -0.0846  (Å; length 6.754)
b =  -0.7071   8.6658  17.1864  (Å; length 19.261)
c =   0.0793 -19.7667   0.0046  (Å; length 19.767)
element  fractional position   moment (μB)
O        0.6958 0.9804 0.1882  +0.55
O        0.6353 0.0078 0.7511  -0.55
O        0.2763 0.0347 0.1028  +0.57
O        0.6912 0.0457 0.0207  -0.57
O        0.7387 0.9990 0.0406  -0.54
O        0.2679 0.1205 0.2994  +0.55
O        0.0217 0.0051 0.8347  +0.56
O        0.9489 0.9792 0.8741  +0.55
O        0.1871 0.0027 0.0440  +0.54
O        0.3261 0.1144 0.4624  -0.56
O        0.2933 0.1556 0.5271  -0.56
O        0.3774 0.1605 0.2828  +0.56
O        0.6958 0.9804 0.6882  -0.55
O        0.6353 0.0078 0.2511  +0.55
O        0.2763 0.0347 0.6028  -0.57
O        0.6912 0.0457 0.5207  +0.57
O        0.7387 0.9990 0.5406  +0.54
O        0.2679 0.1205 0.7994  -0.55
O        0.0217 0.0051 0.3347  -0.56
O        0.9489 0.9792 0.3741  -0.55
O        0.1871 0.0027 0.5440  -0.54
O        0.3261 0.1144 0.9624  +0.56
O        0.2933 0.1556 0.0271  +0.56
O        0.3774 0.1605 0.7828  -0.56

Our DFT code, HSE06+D4, polymorph S98: the lowest order once more, with slower mixing and whole bands filled, since none of the final hybrid runs ended in it. It is on the structure that r²SCAN+D4 relaxed, at 500 eV and on a 2×1×1 k-mesh
Crystal: 120 atoms, lattice volume = 2288.142 Å³
Magnetization: 0.0000 μB (440.0000 up, 440.0000 down)
Absolute magnetization: 24.7581 μB (∫|ρ↑−ρ↓|, with the PAW one-centre terms)
E sigma→0 (E₀):  -373115.388939 eV
gap on that mesh (eV): 1.460
element  moment in r²SCAN (μB)  in HSE06 (μB)
O        +0.57                  +0.56
O        -0.57                  -0.57
O        +0.57                  +0.59
O        -0.58                  -0.58
O        -0.55                  -0.55
O        +0.57                  +0.57
O        +0.57                  +0.57
O        +0.55                  +0.56
O        +0.52                  +0.53
O        -0.57                  -0.57
O        -0.57                  -0.57
O        +0.57                  +0.57
O        -0.57                  -0.56
O        +0.57                  +0.57
O        -0.57                  -0.59
O        +0.58                  +0.58
O        +0.55                  +0.55
O        -0.57                  -0.57
O        -0.57                  -0.57
O        -0.55                  -0.56
O        -0.52                  -0.53
O        +0.57                  +0.57
O        +0.57                  +0.57
O        -0.57                  -0.57

Starting structure, polymorph S1, as r²SCAN+rVV10 relaxed it
atoms  volume (Å³ an atom)
60     18.084

The state that goes on, after relaxation of the cell and atoms in r²SCAN+D4, polymorph S1
state    atoms  volume (Å³ an atom)  space group  E (eV)         gap (eV)  moments (μB)
start 1  60     18.494               P1           -186782.06748  1.096     O |m| 0.00 to 0.59

The primitive cell to which the supercells and wavevectors below refer, and its spins, polymorph S1
a =   6.6257  -0.0040  -0.0151  (Å; length 6.626)
b =  -0.0317  10.1081   0.0143  (Å; length 10.108)
c =  -0.8147  -1.3007  16.5680  (Å; length 16.639)
element  fractional position   moment (μB)
O        0.7538 0.7145 0.8620  +0.59
O        0.6744 0.3519 0.0202  +0.56
O        0.7233 0.0293 0.9302  +0.58
O        0.1561 0.9023 0.8675  +0.57
O        0.2827 0.2003 0.9945  +0.55

Collinear spin orders in r²SCAN, polymorph S1, with each oxygen molecule as one spin at its centre: the lowest 14 of 32, each against parallel spins in its own supercell (rows of the matrix on the primitive cell)
supercell    spins       above parallel (meV a primitive cell)  gap (eV)
100/011/002  uuddudduud  -8.430                                 1.08
100/010/001  uuudd       -8.355                                 1.08
101/011/002  ududdduduu  -8.050                                 1.08
100/010/001  udduu       -7.100                                 1.08
100/011/002  uduudduddu  -7.025                                 1.08
101/011/002  uududddudu  -5.486                                 1.08
100/011/002  uduuududdd  -5.419                                 1.08
100/010/001  ududu       -5.144                                 1.08
100/010/001  udddu       -5.083                                 1.08
100/011/002  uddddduuuu  -5.082                                 1.08
101/011/002  uuuddddduu  -4.932                                 1.08
101/011/002  udduuduudd  -4.178                                 1.08
100/011/002  uuuuuddddd  -3.820                                 1.08
100/010/001  uudud       -3.756                                 1.08

The order that is called the lowest from here on, polymorph S1
uuddudduud in 100/011/002





No Monte Carlo for polymorph S1, as the fit doesn't determine the couplings: it misses an order that is left out by over two fifths of the rms energy
range of the orders' energies, a spin, over k_B (K): 26.8

The lowest order after its own relaxation in r²SCAN+D4, polymorph S1. A supercell has its own k-mesh, so this energy doesn't compare with the primitive cell's
state         atoms  volume (Å³ an atom)  space group  E (eV)         gap (eV)  moments (μB)
lowest order  120    18.471               P1           -373564.16321  1.102     O |m| 0.00 to 0.59

